# A search under pressure: NaZn6Cu6Ag5I24

DFT here is VASP in r²SCAN+rVV10.

P1 at 5 GPa, as DFT relaxed it:
P1; a 8.157, b 12.856, c 13.128, α 65.5, β 73.4, γ 72.8
Na 0.069 0.924 0.668
Zn 0.326 0.509 0.834
Zn 0.984 0.017 0.008
Zn 0.647 0.501 0.179
Zn 0.358 0.995 0.323
Zn 0.027 0.495 0.483
Zn 0.630 0.009 0.660
Cu 0.492 0.020 0.990
Cu 0.837 0.006 0.327
Cu 0.164 0.508 0.161
Cu 0.581 0.264 0.081
Cu 0.250 0.761 0.248
Cu 0.502 0.507 0.495
Ag 0.800 0.497 0.823
Ag 0.310 0.226 0.734
Ag 0.912 0.747 0.917
Ag 0.919 0.230 0.426
Ag 0.702 0.683 0.616
I 0.488 0.391 0.707
I 0.131 0.888 0.891
I 0.278 0.378 0.044
I 0.366 0.845 0.521
I 0.700 0.153 0.947
I 0.048 0.641 0.761
I 0.193 0.151 0.968
I 0.490 0.658 0.823
I 0.809 0.377 0.054
I 0.489 0.875 0.193
I 0.593 0.368 0.389
I 0.591 0.886 0.877
I 0.067 0.128 0.269
I 0.367 0.643 0.118
I 0.546 0.140 0.291
I 0.860 0.630 0.146
I 0.160 0.367 0.365
I 0.835 0.887 0.538
I 0.971 0.364 0.695
I 0.944 0.872 0.214
I 0.340 0.107 0.599
I 0.734 0.628 0.432
I 0.818 0.142 0.655
I 0.208 0.640 0.459
Na has 6 I at 2.85–3.38 Å; Zn has 4 I at 2.52–2.61 Å; Cu has 4 I at 2.52–2.55 Å; Ag has 4 I at 2.70–3.13 Å.

VASP's OSZICAR for P1 at 5 GPa, and the stress from its OUTCAR, to which the script adds a correction for the finite basis (the Pulay stress):
       N       E                     dE             d eps       ncg     rms          rms(c)
DAV:   1    -0.812270174284E+03   -0.81227E+03   -0.10675E+01  6830   0.201E+01    0.634E+00
DAV:   2    -0.812136980772E+03    0.13319E+00   -0.16862E+00  7240   0.168E+01    0.448E+00
DAV:   3    -0.812148867214E+03   -0.11886E-01   -0.24345E-01  6210   0.587E+00    0.223E+00
DAV:   4    -0.812149374955E+03   -0.50774E-03   -0.91203E-02  6400   0.337E+00    0.476E-01
DAV:   5    -0.812150422407E+03   -0.10475E-02   -0.28684E-02  6760   0.151E+00    0.280E-01
DAV:   6    -0.812150567775E+03   -0.14537E-03   -0.45974E-03  6900   0.551E-01    0.250E-01
DAV:   7    -0.812150590416E+03   -0.22641E-04   -0.17787E-03  7360   0.258E-01    0.145E-01
DAV:   8    -0.812150475813E+03    0.11460E-03   -0.35330E-04  6460   0.232E-01    0.478E-02
DAV:   9    -0.812150479545E+03   -0.37321E-05   -0.77474E-05  4600   0.793E-02
   1 F= -.81215048E+03 E0= -.81215048E+03  d E =-.158452E-70
  in kB      45.49720    46.71688    47.10681    -0.24064     0.06129    -0.15077
  external pressure =       46.44 kB  Pullay stress =        0.00 kB

P2 at 5 GPa, as DFT relaxed it:
P1; a 8.182, b 12.861, c 13.061, α 65.5, β 73.3, γ 72.6
Na 0.015 0.885 0.703
Zn 0.336 0.500 0.824
Zn 0.982 0.014 0.004
Zn 0.641 0.509 0.179
Zn 0.348 0.006 0.318
Zn 0.012 0.506 0.485
Zn 0.636 0.003 0.661
Cu 0.834 0.007 0.326
Cu 0.152 0.522 0.150
Cu 0.589 0.267 0.079
Cu 0.247 0.763 0.244
Cu 0.494 0.514 0.495
Cu 0.605 0.746 0.586
Ag 0.484 0.017 0.955
Ag 0.797 0.471 0.829
Ag 0.322 0.203 0.755
Ag 0.062 0.685 0.944
Ag 0.917 0.249 0.427
I 0.499 0.379 0.702
I 0.161 0.897 0.878
I 0.285 0.381 0.042
I 0.314 0.867 0.526
I 0.703 0.156 0.944
I 0.042 0.623 0.770
I 0.164 0.160 0.980
I 0.510 0.649 0.799
I 0.808 0.382 0.060
I 0.478 0.880 0.195
I 0.589 0.374 0.388
I 0.660 0.850 0.868
I 0.051 0.134 0.276
I 0.367 0.649 0.109
I 0.543 0.143 0.291
I 0.842 0.643 0.153
I 0.157 0.383 0.358
I 0.818 0.876 0.536
I 0.988 0.357 0.689
I 0.940 0.874 0.212
I 0.353 0.115 0.595
I 0.713 0.638 0.448
I 0.839 0.129 0.653
I 0.203 0.646 0.457
Na has 6 I at 2.88–3.12 Å; Zn has 4 I at 2.50–2.64 Å; Cu has 4 I at 2.52–2.56 Å; Ag has 3 or 4 I at 2.68–2.97 Å.

VASP's OSZICAR for P2 at 5 GPa, and the stress from its OUTCAR, to which the script adds a correction for the finite basis (the Pulay stress):
       N       E                     dE             d eps       ncg     rms          rms(c)
DAV:   1    -0.812185143821E+03   -0.81219E+03   -0.10593E+01  6530   0.198E+01    0.609E+00
DAV:   2    -0.812056245637E+03    0.12890E+00   -0.16511E+00  7100   0.162E+01    0.439E+00
DAV:   3    -0.812071092765E+03   -0.14847E-01   -0.24295E-01  6600   0.541E+00    0.225E+00
DAV:   4    -0.812071150361E+03   -0.57596E-04   -0.86851E-02  6790   0.338E+00    0.566E-01
DAV:   5    -0.812071265058E+03   -0.11470E-03   -0.27369E-02  6470   0.171E+00    0.315E-01
DAV:   6    -0.812071610711E+03   -0.34565E-03   -0.67774E-03  7220   0.579E-01    0.305E-01
DAV:   7    -0.812071665894E+03   -0.55182E-04   -0.13712E-03  7340   0.194E-01    0.247E-01
DAV:   8    -0.812071582524E+03    0.83369E-04   -0.43281E-04  6510   0.296E-01    0.638E-02
DAV:   9    -0.812071599823E+03   -0.17299E-04   -0.15750E-04  5370   0.191E-01    0.252E-02
DAV:  10    -0.812071599367E+03    0.45537E-06   -0.24274E-05  3150   0.651E-02
   1 F= -.81207160E+03 E0= -.81207160E+03  d E =-.301965E-13
  in kB      46.47476    47.56058    47.90210    -0.30322     0.01856    -0.09177
  external pressure =       47.31 kB  Pullay stress =        0.00 kB

S14 at 5 GPa, as DFT relaxed it:
P1; a 10.830, b 10.895, c 11.769, α 106.2, β 105.9, γ 106.6
Na 0.376 0.901 0.974
Zn 0.917 0.578 0.873
Zn 0.257 0.262 0.876
Zn 0.611 0.939 0.875
Zn 0.908 0.575 0.373
Zn 0.255 0.242 0.377
Zn 0.585 0.921 0.392
Cu 0.751 0.754 0.631
Cu 0.083 0.409 0.617
Cu 0.842 0.177 0.756
Cu 0.414 0.076 0.624
Cu 0.147 0.837 0.257
Cu 0.830 0.179 0.254
Ag 0.135 0.855 0.748
Ag 0.490 0.496 0.745
Ag 0.785 0.759 0.152
Ag 0.475 0.484 0.256
Ag 0.114 0.418 0.140
I 0.715 0.534 0.671
I 0.550 0.732 0.949
I 0.133 0.623 0.810
I 0.932 0.806 0.532
I 0.041 0.201 0.679
I 0.866 0.377 0.946
I 0.475 0.284 0.826
I 0.279 0.470 0.540
I 0.377 0.867 0.686
I 0.213 0.077 0.970
I 0.826 0.973 0.824
I 0.630 0.145 0.574
I 0.699 0.512 0.171
I 0.526 0.716 0.460
I 0.136 0.643 0.337
I 0.979 0.813 0.047
I 0.031 0.182 0.183
I 0.858 0.374 0.447
I 0.467 0.265 0.322
I 0.308 0.499 0.041
I 0.366 0.868 0.205
I 0.191 0.041 0.453
I 0.802 0.984 0.336
I 0.632 0.146 0.062
Na has 6 I at 2.85–3.31 Å; Zn has 4 I at 2.52–2.61 Å; Cu has 4 I at 2.51–2.57 Å; Ag has 4 I at 2.67–2.88 Å.

VASP's OSZICAR for S14 at 5 GPa, and the stress from its OUTCAR, to which the script adds a correction for the finite basis (the Pulay stress):
       N       E                     dE             d eps       ncg     rms          rms(c)
DAV:   1    -0.812368871227E+03   -0.81237E+03   -0.10866E+01 12432   0.243E+01    0.714E+00
DAV:   2    -0.812205317662E+03    0.16355E+00   -0.20321E+00 11504   0.196E+01    0.438E+00
DAV:   3    -0.812216445156E+03   -0.11127E-01   -0.29986E-01 11048   0.655E+00    0.205E+00
DAV:   4    -0.812218878515E+03   -0.24334E-02   -0.10131E-01 11832   0.295E+00    0.673E-01
DAV:   5    -0.812218631409E+03    0.24711E-03   -0.29984E-02 10360   0.189E+00    0.367E-01
DAV:   6    -0.812219533140E+03   -0.90173E-03   -0.13646E-02 12640   0.594E-01    0.294E-01
DAV:   7    -0.812219560429E+03   -0.27289E-04   -0.93011E-04 11616   0.169E-01    0.265E-01
DAV:   8    -0.812219509849E+03    0.50579E-04   -0.41416E-04 10520   0.259E-01    0.144E-01
DAV:   9    -0.812219462308E+03    0.47541E-04   -0.51832E-04 11912   0.189E-01    0.715E-02
DAV:  10    -0.812219445640E+03    0.16668E-04   -0.15238E-04 10216   0.967E-02    0.607E-02
DAV:  11    -0.812219441505E+03    0.41346E-05   -0.23817E-05  5464   0.266E-02
   1 F= -.81221944E+03 E0= -.81221944E+03  d E =-.698179E-11
  in kB      48.47518    48.57895    48.57755     0.03319     0.03336    -0.02889
  external pressure =       48.54 kB  Pullay stress =        0.00 kB

ZnI2 at 5 GPa, as DFT relaxed it:
P-3m1; a 3.911, b 3.911, c 6.281, α 90.0, β 90.0, γ 120.0
Zn 1a 0.000 0.000 0.000
I 2d 0.333 0.667 0.744
Zn has 6 I at 2.77 Å.

VASP's OSZICAR for ZnI2 at 5 GPa, and the stress from its OUTCAR, to which the script adds a correction for the finite basis (the Pulay stress):
       N       E                     dE             d eps       ncg     rms          rms(c)
DAV:   1    -0.587931369195E+02   -0.58793E+02   -0.12708E+00  2400   0.278E+01    0.205E+00
DAV:   2    -0.587284815397E+02    0.64655E-01   -0.41639E-01  2496   0.203E+01    0.123E+00
DAV:   3    -0.587298625159E+02   -0.13810E-02   -0.12127E-02  2464   0.313E+00    0.701E-01
DAV:   4    -0.587297529470E+02    0.10957E-03   -0.30499E-03  2896   0.606E-01    0.928E-02
DAV:   5    -0.587297250638E+02    0.27883E-04   -0.22842E-04  2272   0.121E-01    0.442E-02
DAV:   6    -0.587297174705E+02    0.75933E-05   -0.12147E-05  2560   0.311E-02    0.185E-02
DAV:   7    -0.587297222636E+02   -0.47932E-05   -0.23342E-06  2384   0.147E-02    0.406E-03
DAV:   8    -0.587297207075E+02    0.15562E-05   -0.32094E-07  1712   0.317E-03    0.272E-03
DAV:   9    -0.587297207119E+02   -0.44033E-08   -0.53781E-08  1744   0.214E-03
   1 F= -.58729721E+02 E0= -.58729721E+02  d E =-.382682E-18
  in kB      47.83166    47.83166    49.99477     0.00000     0.00000     0.00000
  external pressure =       48.55 kB  Pullay stress =        0.00 kB

CuI at 5 GPa, as DFT relaxed it:
P63mc; a 3.965, b 3.965, c 13.508, α 90.0, β 90.0, γ 120.0
Cu 2a 0.000 0.000 0.327
Cu 2b 0.667 0.333 0.423
I 2a 0.000 0.000 0.016
I 2b 0.667 0.333 0.234
Cu has 4 I at 2.55–2.61 Å.

VASP's OSZICAR for CuI at 5 GPa, and the stress from its OUTCAR, to which the script adds a correction for the finite basis (the Pulay stress):
       N       E                     dE             d eps       ncg     rms          rms(c)
DAV:   1    -0.140901390236E+03   -0.14090E+03   -0.32755E+00  2540   0.179E+01    0.597E+00
DAV:   2    -0.140718058394E+03    0.18333E+00   -0.31452E+00  2216   0.300E+01    0.419E+00
DAV:   3    -0.140629355952E+03    0.88702E-01   -0.46967E-01  2204   0.106E+01    0.129E+00
DAV:   4    -0.140632290848E+03   -0.29349E-02   -0.32875E-02  2804   0.168E+00    0.335E-01
DAV:   5    -0.140631787124E+03    0.50372E-03   -0.47709E-03  2384   0.118E+00    0.147E-01
DAV:   6    -0.140631807001E+03   -0.19877E-04   -0.62159E-04  2384   0.464E-01    0.115E-01
DAV:   7    -0.140631813518E+03   -0.65173E-05   -0.82722E-05  2284   0.810E-02    0.825E-02
DAV:   8    -0.140631807895E+03    0.56232E-05   -0.33253E-05  2640   0.132E-01    0.199E-02
DAV:   9    -0.140631807081E+03    0.81374E-06   -0.14119E-05  1812   0.999E-02
   1 F= -.14063181E+03 E0= -.14063181E+03  d E =-.108231E-10
  in kB      47.73658    47.73658    48.91842     0.00000    -0.00000     0.00000
  external pressure =       48.13 kB  Pullay stress =        0.00 kB

ZnAg2I4 at 5 GPa, as DFT relaxed it:
C2/c; a 5.700, b 5.700, c 23.829, α 90.0, β 92.5, γ 90.0
Zn 4e 0.500 0.705 0.750
Ag 8f 0.304 0.939 0.961
I 8f 0.262 0.955 0.816
I 8f 0.790 0.946 0.925
Zn has 4 I at 2.56 Å; Ag has 5 I at 2.86–3.01 Å.

VASP's OSZICAR for ZnAg2I4 at 5 GPa, and the stress from its OUTCAR, to which the script adds a correction for the finite basis (the Pulay stress):
       N       E                     dE             d eps       ncg     rms          rms(c)
DAV:   1    -0.291867303391E+03   -0.29187E+03   -0.47694E+00  4072   0.200E+01    0.348E+00
DAV:   2    -0.291808137888E+03    0.59166E-01   -0.63712E-01  4600   0.138E+01    0.281E+00
DAV:   3    -0.291809461739E+03   -0.13239E-02   -0.56640E-02  4720   0.305E+00    0.158E+00
DAV:   4    -0.291809187641E+03    0.27410E-03   -0.88754E-03  4128   0.915E-01    0.133E-01
DAV:   5    -0.291809276625E+03   -0.88984E-04   -0.73150E-04  4920   0.248E-01    0.911E-02
DAV:   6    -0.291809289861E+03   -0.13236E-04   -0.63013E-05  4072   0.689E-02    0.715E-02
DAV:   7    -0.291809310094E+03   -0.20233E-04   -0.21028E-05  3064   0.438E-02    0.233E-02
DAV:   8    -0.291809296967E+03    0.13128E-04   -0.11323E-05  2312   0.395E-02    0.665E-03
DAV:   9    -0.291809296722E+03    0.24501E-06   -0.24605E-06  1784   0.161E-02
   1 F= -.29180930E+03 E0= -.29180930E+03  d E =-.126100E-26
  in kB      46.07661    46.04185    49.09847     0.00000     0.00000     0.03136
  external pressure =       47.07 kB  Pullay stress =        0.00 kB

NaAg2I3 at 5 GPa, as DFT relaxed it:
Cmcm; a 5.942, b 17.798, c 5.942, α 90.0, β 90.0, γ 90.0
Na 4c 0.500 0.915 0.750
Ag 4c 0.000 0.920 0.250
Ag 4c 0.000 0.750 0.750
I 4c 0.000 0.585 0.750
I 4c 0.000 0.754 0.250
I 4c 0.500 0.584 0.250
Na has 6 I at 2.97–3.03 Å; Ag has 6 I at 2.93–2.97 Å.

VASP's OSZICAR for NaAg2I3 at 5 GPa, and the stress from its OUTCAR, to which the script adds a correction for the finite basis (the Pulay stress):
       N       E                     dE             d eps       ncg     rms          rms(c)
DAV:   1    -0.234950353027E+03   -0.23495E+03   -0.37540E+00  4928   0.147E+01    0.249E+00
DAV:   2    -0.234923127480E+03    0.27226E-01   -0.31804E-01  5612   0.674E+00    0.240E+00
DAV:   3    -0.234918523625E+03    0.46039E-02   -0.63816E-02  5556   0.176E+00    0.138E+00
DAV:   4    -0.234918836654E+03   -0.31303E-03   -0.21172E-02  5324   0.203E+00    0.507E-01
DAV:   5    -0.234916274352E+03    0.25623E-02   -0.69057E-03  5288   0.131E+00    0.106E-01
DAV:   6    -0.234916488881E+03   -0.21453E-03   -0.24869E-03  5432   0.234E-01    0.164E-01
DAV:   7    -0.234916505928E+03   -0.17047E-04   -0.68862E-05  5192   0.426E-02    0.177E-01
DAV:   8    -0.234916503662E+03    0.22653E-05   -0.16562E-06  2452   0.110E-02
   1 F= -.23491650E+03 E0= -.23491650E+03  d E =-.674096E-21
  in kB      45.76274    46.47067    45.88039     0.00000     0.00000     0.00000
  external pressure =       46.04 kB  Pullay stress =        0.00 kB
